# Phonons of XeF4 in DFT: HgXe2F6

Calculated with VASP (r²SCAN+rVV10) and phonopy.

## The displacements

| Run | Atom | Displacement (Å) | Energy above the undisplaced cell (meV) | Restoring force over displacement (eV/Å²) | Electronic steps |
| --- | --- | --- | --- | --- | --- |
| 1 | Xe 1 | −0.0115 −0.0113 −0.0118 | 7.35 | 38.160 | 10 |
| 2 | Xe 1 | 0.0115 −0.0113 0.0118 | 3.66 | 19.662 | 10 |
| 3 | Xe 1 | −0.0145 −0.0099 0.0096 | 7.11 | 36.940 | 10 |
| 4 | F 13 | −0.0115 −0.0113 −0.0118 | 3.83 | 16.857 | 10 |
| 5 | F 13 | 0.0115 −0.0113 0.0118 | 0.51 | 4.902 | 10 |
| 6 | F 13 | −0.0145 −0.0099 0.0096 | 0.89 | 7.331 | 10 |
| 7 | F 25 | −0.0115 −0.0113 −0.0118 | 0.32 | 3.835 | 10 |
| 8 | F 25 | 0.0115 −0.0113 0.0118 | 0.22 | 2.960 | 10 |
| 9 | F 25 | −0.0145 −0.0099 0.0096 | 1.72 | 9.836 | 8 |
| 10 | F 13 | 0.0115 0.0113 0.0118 | 2.05 | 15.325 | 10 |
| 11 | F 13 | −0.0115 0.0113 −0.0118 | 0.89 | 4.865 | 10 |
| 12 | F 13 | 0.0145 0.0099 −0.0096 | 1.43 | 7.035 | 10 |
| 13 | F 25 | 0.0115 0.0113 0.0118 | 0.65 | 3.771 | 10 |
| 14 | F 25 | −0.0115 0.0113 −0.0118 | 0.41 | 2.954 | 10 |
| 15 | F 25 | 0.0145 0.0099 −0.0096 | 1.72 | 10.174 | 10 |
| 16 | Xe 1 | 0.0115 0.0113 0.0118 | 7.35 | 38.159 | 10 |
| 17 | Xe 1 | −0.0115 0.0113 −0.0118 | 3.66 | 19.662 | 10 |
| 18 | Xe 1 | 0.0145 0.0099 −0.0096 | 7.11 | 36.943 | 10 |

## The run that the report quotes

```
DAV:   4    -0.459342526613E+03   -0.16241E-02   -0.22172E-02   824   0.926E-01    0.235E-01
DAV:   5    -0.459341881058E+03    0.64555E-03   -0.34011E-03   864   0.260E-01    0.611E-02
DAV:   6    -0.459342040159E+03   -0.15910E-03   -0.52394E-04   784   0.828E-02    0.233E-02
DAV:   7    -0.459342082586E+03   -0.42426E-04   -0.35524E-05   784   0.240E-02    0.954E-03
DAV:   8    -0.459342084465E+03   -0.18795E-05   -0.26402E-06   368   0.109E-02    0.291E-03
DAV:   9    -0.459342082286E+03    0.21793E-05   -0.21349E-06   368   0.665E-03    0.110E-03
DAV:  10    -0.459342082465E+03   -0.17916E-06   -0.87427E-07   360   0.713E-03
   1 F= -.45934208E+03 E0= -.45934208E+03  d E =-.109414E-18
```

```
  FREE ENERGIE OF THE ION-ELECTRON SYSTEM (eV)
  ---------------------------------------------------
  free  energy   TOTEN  =      -459.34208246 eV

  energy  without entropy=     -459.34208246  energy(sigma->0) =     -459.34208246
 POSITION                                       TOTAL-FORCE (eV/Angst)
 -----------------------------------------------------------------------------------
    -12.67038    -10.47558      0.45856         0.159118      0.133656      0.101678
     -7.93847    -10.47558      0.57764        -0.014631      0.021957      0.044562
     -3.20656    -10.47558      0.69673        -0.022746      0.024526      0.042898
     -6.85575    -10.47558      6.39906        -0.006066      0.024771      0.046422
     -2.12384    -10.47558      6.51814        -0.002847      0.028368      0.051877
     -3.20656     -4.77040      0.69673        -0.007590      0.025100      0.047523
      1.38196     -7.62299      2.15443         0.005764      0.024325     -0.051831
     -8.08186     -7.62299      1.91626         0.006309      0.031654     -0.047239
     -3.34995     -7.62299      2.03535         0.005276      0.029267     -0.048985
     -4.43266     -7.62299     -3.78606         0.019560      0.022650     -0.045836
     -8.08186    -13.32817      1.91626         0.011879      0.021244     -0.045383
     -3.34995    -13.32817      2.03535         0.004772      0.020972     -0.044206
      2.05230     -8.43898      4.74161         0.006052     -0.016244     -0.016159
     -7.41152     -8.43898      4.50344         0.007266     -0.008474     -0.009417
     -2.67961     -8.43898      4.62253         0.003149     -0.010181     -0.003570
     -3.76232     -8.43898     -1.19888         0.007118     -0.011178     -0.010840
     -7.41152    -14.14416      4.50344         0.000138     -0.021253      0.006322
     -8.49423     -8.43898     -1.31797        -0.002572     -0.014089      0.004707
     -3.87690     -5.58640     -1.89045        -0.003906     -0.011967      0.011639
     -7.52610    -11.29157      3.81188        -0.001886     -0.013622      0.005069
     -2.79419    -11.29157      3.93096        -0.007999     -0.011907      0.017301
      1.93772     -5.58640      4.05005        -0.007879     -0.010932      0.009107
     -7.52610     -5.58640      3.81188         0.120702      0.021901     -0.218179
     -2.79419     -5.58640      3.93096        -0.009094     -0.012942      0.015392
    -10.43341     -8.67655      0.84163        -0.003670      0.008577     -0.001506
     -5.70150     -8.67655      0.96071        -0.006867      0.014464      0.010983
     -0.96959     -8.67655      1.07980        -0.002435      0.016444      0.005579
     -4.61878     -8.67655      6.78213        -0.002629      0.013694      0.003882
      0.11313     -8.67655      6.90121        -0.012678      0.010634      0.019416
     -0.96959     -2.97137      1.07980        -0.009587      0.003602      0.021147
     -4.50421    -11.52914      7.47369         0.003436      0.012065     -0.005966
     -5.58692     -5.82396      1.65228        -0.000555      0.012354     -0.000190
     -0.85501     -5.82396      1.77136         0.005735      0.011040     -0.012200
    -10.31883    -11.52914      1.53319        -0.000369      0.013098     -0.008507
     -5.58692    -11.52914      1.65228        -0.001691      0.011261     -0.002156
     -0.85501    -11.52914      1.77136         0.121098      0.046915     -0.216763
     -9.76307     -9.49254      3.42881        -0.010742     -0.027436      0.044468
     -5.03116     -9.49254      3.54789        -0.011338     -0.022494      0.047396
     -0.29925     -9.49254      3.66698        -0.010171     -0.019933      0.049233
     -3.94844     -9.49254      9.36930         0.003065     -0.029004      0.050398
     -5.03116     -3.78736      3.54789        -0.011830     -0.030810      0.052232
     -0.29925     -3.78736      3.66698        -0.004690     -0.030355      0.050990
      4.28927     -6.63995      5.12468         0.163105      0.076449     -0.000367
     -5.17455     -6.63995      4.88651        -0.010922     -0.027903     -0.052525
     -0.44264     -6.63995      5.00560        -0.002686     -0.030521     -0.050772
     -1.52535     -6.63995     -0.81581         0.005793     -0.027694     -0.048895
     -5.17455    -12.34513      4.88651         0.004292     -0.027423     -0.047849
     -6.25726     -6.63995     -0.93490         0.009064     -0.024190     -0.043503
     -8.36662     -5.69532      5.57359        -0.589430     -0.293403      0.347065
     -3.64920     -5.70518      5.70233         0.036729      0.008587      0.000593
      1.08271     -5.70518      5.82141         0.036567      0.008629      0.000373
      0.00000     -5.70518      0.00000        -0.004609      0.008438      0.010877
     -3.64920    -11.41035      5.70233         0.002234     -0.001935     -0.015044
     -4.73191     -5.70518     -0.11909         0.002244     -0.001901     -0.015112
     -2.90731     -2.85259     -2.97025         0.005720      0.014559      0.033759
     -6.55651     -8.55777      2.73208         0.009101     -0.019722     -0.004685
     -1.82460     -8.55777      2.85116         0.009209     -0.019739     -0.004877
      2.90731     -2.85259      2.97025        -0.022961      0.003998      0.001325
     -0.74188     -8.55777      8.67258         0.016291      0.026137     -0.041094
     -1.82460     -2.85259      2.85116         0.016289      0.025914     -0.040558
 -----------------------------------------------------------------------------------
    total drift:                                0.000073     -0.000024      0.000087
```

## Frequencies at the wave vectors that the supercell holds, in THz

(0.000, 0.500, 0.500): 1.05 1.05 1.42 1.42 2.45 2.45 2.51 2.51 3.54 3.54 4.19 4.19 4.53 4.53 5.25 5.25 6.33 6.33 6.67 6.67 8.31 8.31 14.73 14.73 15.19 15.19 16.24 16.24 17.43 17.43

(0.333, 0.000, −0.333): 1.17 1.49 1.68 1.72 2.08 2.32 2.53 2.57 2.72 3.46 3.93 4.16 4.64 4.73 5.12 5.18 5.87 6.17 6.44 6.69 8.65 8.79 14.73 14.82 15.63 15.92 16.20 16.44 17.25 17.50

(0.333, 0.500, 0.167): 1.36 1.36 1.76 1.76 2.33 2.33 2.45 2.45 3.10 3.10 4.07 4.07 4.76 4.76 5.16 5.16 6.01 6.01 6.66 6.66 8.75 8.75 14.86 14.86 15.71 15.71 16.29 16.29 16.74 16.74
